# Excerpts of the magnetic runs: BeCr2Pt2F12 (part 2 of 3)

These runs are our DFT code's, and start from VASP's structure. Unless another functional is named they are based on r²SCAN, with a Hubbard U where the polymorph has one.

The nominal charges in BeCr2Pt2F12 are Be +2, Cr +3, Pt +2 and F -1.

Our DFT code, high-frequency dielectric tensor by linear response in HSE06, polymorph S2, and the hybrid's share of exact exchange
  2.569   -0.003    0.066
 -0.003    2.675   -0.002
  0.066   -0.002    2.855
3 / trace = 3 / 8.099 = 0.37
Our DFT code warned that the k-mesh looks too coarse for this response.

On the structure relaxed in r2SCAN+EpsX+D4, polymorph S2 (102 atoms, C2, 12.191 Å³ an atom). The gaps are between the points of a coarse k-mesh, and so are upper limits
method and order                E (eV)         gap (eV)  net moment (μB)  moments (μB)
r2SCAN+EpsX+D4, lowest order    -249826.70427  6.169     0.0              Cr |m| 2.44 to 2.44 Pt |m| 0.00 to 0.00
r2SCAN+EpsX+D4, parallel spins  -249826.55815  5.865     36.0             Cr |m| 2.44 to 2.44 Pt |m| 0.00 to 0.00
HSE06+D4, lowest order          -249615.57874  3.543     0.0              Cr |m| 2.40 to 2.41 Pt |m| 0.00 to 0.00

The lowest order's own cell after that relaxation, and its moments over 0.3 μB, polymorph S2
a =   0.0000   7.5872  -0.0000  (Å; length 7.587)
b =   3.5960   0.0000 -12.3527  (Å; length 12.865)
c = -13.2668   1.8968  -0.0049  (Å; length 13.402)
element  fractional position   moment (μB)
Cr       0.4664 0.6735 0.5464  +2.44
Cr       0.4149 0.3256 0.7863  -2.44
Cr       0.8081 0.6746 0.2134  -2.44
Cr       0.7397 0.3267 0.4532  -2.44
Cr       0.1239 0.6745 0.8802  +2.44
Cr       0.5641 0.3257 0.1195  +2.44
Cr       0.9664 0.6735 0.5464  -2.44
Cr       0.9149 0.3256 0.7863  +2.44
Cr       0.3081 0.6746 0.2134  +2.44
Cr       0.2397 0.3267 0.4532  +2.44
Cr       0.6239 0.6745 0.8802  -2.44
Cr       0.0641 0.3257 0.1195  -2.44

Starting structure, polymorph S24, as r²SCAN+rVV10 relaxed it
atoms  volume (Å³ an atom)
51     13.125

Our DFT code, linear response in r²SCAN+U, polymorph S24, in a first state, with U in = Cr 4.0 eV, Pt 4.0 eV, cell repeated 1×1×1
Crystal: 51 atoms, lattice volume = 669.398 Å³
Cr (atom 39 and its equivalents): n₀ = 3.9395, χ₀ = -0.1592 eV⁻¹, χ = -0.1062 eV⁻¹, U = 3.132 eV
Cr (atom 40 and its equivalents): n₀ = 3.9369, χ₀ = -0.1595 eV⁻¹, χ = -0.1062 eV⁻¹, U = 3.142 eV
Cr (atom 41 and its equivalents): n₀ = 3.9385, χ₀ = -0.1595 eV⁻¹, χ = -0.1062 eV⁻¹, U = 3.148 eV
Cr (atom 42 and its equivalents): n₀ = 3.9458, χ₀ = -0.1596 eV⁻¹, χ = -0.1062 eV⁻¹, U = 3.147 eV
Cr (atom 43 and its equivalents): n₀ = 3.9319, χ₀ = -0.1548 eV⁻¹, χ = -0.1051 eV⁻¹, U = 3.052 eV
Cr (atom 44 and its equivalents): n₀ = 3.9273, χ₀ = -0.1547 eV⁻¹, χ = -0.1052 eV⁻¹, U = 3.044 eV
Pt (atom 45 and its equivalents): n₀ = 8.4169, χ₀ = -0.1145 eV⁻¹, χ = -0.0865 eV⁻¹, U = 2.816 eV
Pt (atom 46 and its equivalents): n₀ = 8.4133, χ₀ = -0.1191 eV⁻¹, χ = -0.0885 eV⁻¹, U = 2.890 eV
(the other sites' lines are left out, though they count in each element's mean)

Our DFT code, linear response in r²SCAN+U, polymorph S24, in the lowest state of the search below, with U in = Cr 3.11 eV, Pt 2.8 eV, cell repeated 1×1×1
Crystal: 51 atoms, lattice volume = 669.398 Å³
Cr (atom 39 and its equivalents): n₀ = 3.9646, χ₀ = -0.1664 eV⁻¹, χ = -0.1091 eV⁻¹, U = 3.152 eV
Cr (atom 40 and its equivalents): n₀ = 3.9622, χ₀ = -0.1667 eV⁻¹, χ = -0.1091 eV⁻¹, U = 3.163 eV
Cr (atom 41 and its equivalents): n₀ = 3.9637, χ₀ = -0.1667 eV⁻¹, χ = -0.1090 eV⁻¹, U = 3.172 eV
Cr (atom 42 and its equivalents): n₀ = 3.9711, χ₀ = -0.1668 eV⁻¹, χ = -0.1091 eV⁻¹, U = 3.172 eV
Cr (atom 43 and its equivalents): n₀ = 3.9559, χ₀ = -0.1607 eV⁻¹, χ = -0.1077 eV⁻¹, U = 3.060 eV
Cr (atom 44 and its equivalents): n₀ = 3.9513, χ₀ = -0.1606 eV⁻¹, χ = -0.1078 eV⁻¹, U = 3.052 eV
Pt (atom 45 and its equivalents): n₀ = 8.4137, χ₀ = -0.1269 eV⁻¹, χ = -0.0935 eV⁻¹, U = 2.807 eV
Pt (atom 46 and its equivalents): n₀ = 8.4103, χ₀ = -0.1321 eV⁻¹, χ = -0.0956 eV⁻¹, U = 2.879 eV
(the other sites' lines are left out, though they count in each element's mean)

U by element, polymorph S24. The U used comes from the state before the last search, as the mean over that element's sites, and the last column is how far it moves when recalculated in that search's lowest state
element  U used (eV)  from             change (eV)
Cr       3.11         linear response  0.02
Pt       2.8          linear response  -0.02

Occupation-matrix control in r²SCAN+U, polymorph S24, Cr with 3 electrons: 12 of 12 starts converged, and the lowest 12 end within 1 meV an ion of each other
above lowest (eV an ion)  gap (eV)  moments (μB)
0.0000                    2.37      Cr |m| 2.41 to 2.43 Pt |m| 0.00 to 0.00

Occupation-matrix control in r²SCAN+U, polymorph S24, Pt with 8 electrons: 12 of 12 starts converged, and the lowest 11 end within 1 meV an ion of each other
above lowest (eV an ion)  gap (eV)  moments (μB)
0.0000                    2.37      Cr |m| 2.41 to 2.43 Pt |m| 0.00 to 0.00

U-ramping in r²SCAN+U, polymorph S24
share of U  E (eV)         gap (eV)
0           -124968.09301  1.324
0.1         -124966.56576  1.431
0.2         -124965.05503  1.532
0.4         -124962.08091  1.727
0.6         -124959.16681  1.937
0.8         -124956.30965  2.15
1           -124953.50692  2.376

The routes to the ground state at that U, polymorph S24. Each is named for its start, which the run is free to leave. The fillings tried have the nominal charge's count of electrons, or one within an electron of it. Where none of them beat the state that the search began with, an element's lowest filling is that state's
route                          E (eV)         gap (eV)  moments (μB)
lowest of all                  -124953.50693  2.377     Cr +2.42,+2.43,+2.42,+2.42,+2.41,+2.42 Pt +0.00,+0.00,+0.00,+0.00,+0.00,+0.00
each element's lowest filling  -124953.50693  2.375     Cr +2.42,+2.43,+2.42,+2.42,+2.41,+2.42 Pt +0.00,+0.00,+0.00,+0.00,+0.00,+0.00
Our code's search              -124953.50693  2.377     Cr +2.42,+2.43,+2.42,+2.42,+2.41,+2.42 Pt +0.00,+0.00,+0.00,+0.00,+0.00,+0.00
U-ramping                      -124953.50692  2.376     Cr +2.42,+2.43,+2.42,+2.42,+2.41,+2.42 Pt +0.00,+0.00,+0.00,+0.00,+0.00,+0.00

The state that goes on, after relaxation of the cell and atoms in r²SCAN+U+D4, polymorph S24
state      atoms  volume (Å³ an atom)  space group  E (eV)        gap (eV)  moments (μB)
filling 1  51     13.393               P1           -124956.6325  2.31      Cr +2.43,+2.44,+2.44,+2.43,+2.42,+2.43 Pt +0.00,+0.00,+0.00,+0.00,+0.00,+0.00

The primitive cell to which the supercells and wavevectors below refer, and its spins, polymorph S24
a =   5.0095  -0.0009   0.0067  (Å; length 5.009)
b =  -0.0107   5.1204   0.0368  (Å; length 5.121)
c =  -0.9678  -0.7889  26.6213  (Å; length 26.651)
element  fractional position   moment (μB)
Cr       0.1243 0.0306 0.9955  +2.43
Cr       0.6242 0.5305 0.9954  +2.44
Cr       0.8941 0.1210 0.6552  +2.44
Cr       0.3941 0.6188 0.6542  +2.43
Cr       0.3274 0.1897 0.3170  +2.42
Cr       0.8263 0.6934 0.3174  +2.43


The order that is called the lowest from here on, polymorph S24
uduudududdud in 100/020/001


Our DFT code, HSE06, polymorph S24, the lowest order, run in supercell 100/020/001
Crystal: 102 atoms, lattice volume = 1366.074 Å³
Magnetization: 0.0000 μB (450.0000 up, 450.0000 down)
Absolute magnetization: 37.2314 μB (∫|ρ↑−ρ↓|, with the PAW one-centre terms)
E sigma→0 (E₀):  -249602.424497 eV

Our DFT code, HSE06, polymorph S24, a rival (udddduduuuud in 100/020/001), run in supercell 100/020/001
Crystal: 102 atoms, lattice volume = 1366.074 Å³
Magnetization: 0.0000 μB (450.0000 up, 450.0000 down)
Absolute magnetization: 37.2310 μB (∫|ρ↑−ρ↓|, with the PAW one-centre terms)
E sigma→0 (E₀):  -249602.424485 eV

That rival above the lowest order, polymorph S24. It is the closest among the orders that fit one supercell with the lowest, kept their moments before the hybrid and differ from it in the fitted pairs' alignments. The hybrid's difference is rounded to a hundredth of a meV
functional  meV a primitive cell
r²SCAN+U    0.007
HSE06       0.010

No Monte Carlo for polymorph S24, as the fit doesn't determine the couplings: it misses an order that is left out by over two fifths of the rms energy
range of the orders' energies, a spin, over k_B (K): 14.6

The lowest order after its own relaxation in r²SCAN+U+D4, polymorph S24. A supercell has its own k-mesh, so this energy doesn't compare with the primitive cell's
state         atoms  volume (Å³ an atom)  space group  E (eV)         gap (eV)  moments (μB)
lowest order  102    13.4                 P1           -249913.27236  2.555     Cr |m| 2.41 to 2.43 Pt |m| 0.00 to 0.00



Our DFT code, the lowest of the runs with spin–orbit coupling, polymorph S24. Fully relativistic potentials give this energy a zero of its own.
  R²SCAN+U gives a shell that isn't half full too little orbital moment, in an f shell by several times, so its orbital and total
  moments here are unreliable
Magnetization: |M| = 0.0000 μB,  M = (+0.0000, +0.0000, +0.0000) μB
E sigma→0 (E₀):  -249593.836635 eV
--- Hubbard shell moments (per corrected site; Tr N in electrons; μ in μ_B) ---
  shell 0 (Cr): Tr N=3.9548  μ_S=(+0.0001, +2.7874, +0.0001)  μ_L=(+0.0013, -0.0236, -0.0011)  μ=(+0.0013, +2.7638, -0.0010)
  shell 1 (Cr): Tr N=3.9547  μ_S=(-0.0000, -2.7908, +0.0001)  μ_L=(-0.0002, +0.0225, +0.0001)  μ=(-0.0002, -2.7683, +0.0001)
  shell 2 (Cr): Tr N=3.9557  μ_S=(-0.0001, +2.7906, +0.0001)  μ_L=(-0.0006, -0.0235, -0.0009)  μ=(-0.0008, +2.7671, -0.0008)
  shell 3 (Cr): Tr N=3.9629  μ_S=(+0.0001, +2.7915, -0.0000)  μ_L=(-0.0003, -0.0239, +0.0002)  μ=(-0.0002, +2.7676, +0.0002)
  shell 4 (Cr): Tr N=3.9465  μ_S=(+0.0001, -2.7836, +0.0001)  μ_L=(+0.0005, +0.0283, +0.0001)  μ=(+0.0005, -2.7552, +0.0002)
  (the other shells' lines are left out)

Our DFT code, high-frequency dielectric tensor by linear response in HSE06, polymorph S24, and the hybrid's share of exact exchange
  2.642    0.001   -0.023
  0.001    2.666    0.043
 -0.023    0.043    2.606
3 / trace = 3 / 7.914 = 0.379

On the structure relaxed in r2SCAN+EpsX+D4, polymorph S24 (102 atoms, P1, 13.362 Å³ an atom). The gaps are between the points of a coarse k-mesh, and so are upper limits
method and order                E (eV)         gap (eV)  net moment (μB)  moments (μB)
r2SCAN+EpsX+D4, lowest order    -249823.43555  5.423     0.0              Cr |m| 2.43 to 2.44 Pt |m| 0.00 to 0.00
r2SCAN+EpsX+D4, parallel spins  -249823.38292  5.409     36.0             Cr |m| 2.43 to 2.44 Pt |m| 0.00 to 0.00
HSE06+D4, lowest order          -249615.56651  2.872     0.0              Cr |m| 2.39 to 2.40 Pt |m| 0.00 to 0.00

The lowest order's own cell after that relaxation, and its moments over 0.3 μB, polymorph S24
a =   5.0191   0.0017   0.0217  (Å; length 5.019)
b =  -0.0159  10.1892   0.0345  (Å; length 10.189)
c =  -0.8904  -0.8870  26.6426  (Å; length 26.672)
element  fractional position   moment (μB)
Cr       0.1422 0.0152 0.9964  +2.44
Cr       0.6420 0.2653 0.9961  -2.44
Cr       0.8880 0.0633 0.6535  +2.44
Cr       0.3877 0.3120 0.6527  +2.44
Cr       0.3160 0.0929 0.3174  -2.42
Cr       0.8143 0.3448 0.3176  +2.43
Cr       0.1422 0.5152 0.9964  -2.44
Cr       0.6420 0.7653 0.9961  +2.44
Cr       0.8880 0.5633 0.6535  -2.44
Cr       0.3877 0.8120 0.6527  -2.44
Cr       0.3160 0.5928 0.3174  +2.42
Cr       0.8143 0.8448 0.3176  -2.43

Starting structure, polymorph S25, as r²SCAN+rVV10 relaxed it
atoms  volume (Å³ an atom)
51     13.143

Our DFT code, linear response in r²SCAN+U, polymorph S25, in a first state, with U in = Cr 4.0 eV, Pt 4.0 eV, cell repeated 1×1×1
Crystal: 51 atoms, lattice volume = 670.293 Å³
Cr (atom 39 and its equivalents): n₀ = 3.9371, χ₀ = -0.1596 eV⁻¹, χ = -0.1064 eV⁻¹, U = 3.133 eV
Cr (atom 40 and its equivalents): n₀ = 3.9385, χ₀ = -0.1593 eV⁻¹, χ = -0.1061 eV⁻¹, U = 3.142 eV
Cr (atom 41 and its equivalents): n₀ = 3.9395, χ₀ = -0.1594 eV⁻¹, χ = -0.1061 eV⁻¹, U = 3.146 eV
Cr (atom 42 and its equivalents): n₀ = 3.9466, χ₀ = -0.1594 eV⁻¹, χ = -0.1062 eV⁻¹, U = 3.145 eV
Cr (atom 43 and its equivalents): n₀ = 3.9327, χ₀ = -0.1548 eV⁻¹, χ = -0.1051 eV⁻¹, U = 3.053 eV
Cr (atom 44 and its equivalents): n₀ = 3.9262, χ₀ = -0.1548 eV⁻¹, χ = -0.1052 eV⁻¹, U = 3.043 eV
Pt (atom 45 and its equivalents): n₀ = 8.4155, χ₀ = -0.1159 eV⁻¹, χ = -0.0873 eV⁻¹, U = 2.811 eV
Pt (atom 46 and its equivalents): n₀ = 8.4134, χ₀ = -0.1193 eV⁻¹, χ = -0.0888 eV⁻¹, U = 2.877 eV
(the other sites' lines are left out, though they count in each element's mean)

Our DFT code, linear response in r²SCAN+U, polymorph S25, in the lowest state of the search below, with U in = Cr 3.11 eV, Pt 2.8 eV, cell repeated 1×1×1
Crystal: 51 atoms, lattice volume = 670.293 Å³
Cr (atom 39 and its equivalents): n₀ = 3.9624, χ₀ = -0.1668 eV⁻¹, χ = -0.1092 eV⁻¹, U = 3.155 eV
Cr (atom 40 and its equivalents): n₀ = 3.9636, χ₀ = -0.1664 eV⁻¹, χ = -0.1090 eV⁻¹, U = 3.163 eV
Cr (atom 41 and its equivalents): n₀ = 3.9648, χ₀ = -0.1665 eV⁻¹, χ = -0.1090 eV⁻¹, U = 3.166 eV
Cr (atom 42 and its equivalents): n₀ = 3.9719, χ₀ = -0.1666 eV⁻¹, χ = -0.1090 eV⁻¹, U = 3.168 eV
Cr (atom 43 and its equivalents): n₀ = 3.9567, χ₀ = -0.1607 eV⁻¹, χ = -0.1077 eV⁻¹, U = 3.063 eV
Cr (atom 44 and its equivalents): n₀ = 3.9502, χ₀ = -0.1621 eV⁻¹, χ = -0.1080 eV⁻¹, U = 3.090 eV
Pt (atom 45 and its equivalents): n₀ = 8.4118, χ₀ = -0.1282 eV⁻¹, χ = -0.0941 eV⁻¹, U = 2.811 eV
Pt (atom 46 and its equivalents): n₀ = 8.4113, χ₀ = -0.1324 eV⁻¹, χ = -0.0957 eV⁻¹, U = 2.881 eV
(the other sites' lines are left out, though they count in each element's mean)

U by element, polymorph S25. The U used comes from the state before the last search, as the mean over that element's sites, and the last column is how far it moves when recalculated in that search's lowest state
element  U used (eV)  from             change (eV)
Cr       3.11         linear response  0.02
Pt       2.8          linear response  -0.01

Occupation-matrix control in r²SCAN+U, polymorph S25, Cr with 3 electrons: 12 of 12 starts converged, and the lowest 12 end within 1 meV an ion of each other
above lowest (eV an ion)  gap (eV)  moments (μB)
0.0000                    2.35      Cr |m| 2.41 to 2.42 Pt |m| 0.00 to 0.00

Occupation-matrix control in r²SCAN+U, polymorph S25, Pt with 8 electrons: 12 of 12 starts converged, and the lowest 12 end within 1 meV an ion of each other
above lowest (eV an ion)  gap (eV)  moments (μB)
0.0000                    2.35      Cr |m| 2.41 to 2.42 Pt |m| 0.00 to 0.00

U-ramping in r²SCAN+U, polymorph S25
share of U  E (eV)         gap (eV)
0           -124968.07833  1.289
0.1         -124966.55025  1.401
0.2         -124965.03867  1.501
0.4         -124962.06274  1.699
0.6         -124959.14672  1.908
0.8         -124956.28757  2.121
1           -124953.48277  2.347

The routes to the ground state at that U, polymorph S25. Each is named for its start, which the run is free to leave. The fillings tried have the nominal charge's count of electrons, or one within an electron of it. Where none of them beat the state that the search began with, an element's lowest filling is that state's
route                          E (eV)         gap (eV)  moments (μB)
lowest of all                  -124953.48278  2.349     Cr +2.42,+2.42,+2.42,+2.41,+2.41,+2.42 Pt +0.00,+0.00,+0.00,+0.00,+0.00,+0.00
each element's lowest filling  -124953.48277  2.349     Cr +2.42,+2.42,+2.42,+2.41,+2.41,+2.42 Pt +0.00,+0.00,+0.00,+0.00,+0.00,+0.00
Our code's search              -124953.48278  2.349     Cr +2.42,+2.42,+2.42,+2.41,+2.41,+2.42 Pt +0.00,+0.00,+0.00,+0.00,+0.00,+0.00
U-ramping                      -124953.48277  2.347     Cr +2.42,+2.42,+2.42,+2.41,+2.41,+2.42 Pt +0.00,+0.00,+0.00,+0.00,+0.00,+0.00

The state that goes on, after relaxation of the cell and atoms in r²SCAN+U+D4, polymorph S25
state      atoms  volume (Å³ an atom)  space group  E (eV)         gap (eV)  moments (μB)
filling 1  51     13.427               P1           -124956.60582  2.278     Cr +2.44,+2.43,+2.43,+2.43,+2.42,+2.43 Pt +0.00,+0.00,+0.00,+0.00,+0.00,+0.00

The primitive cell to which the supercells and wavevectors below refer, and its spins, polymorph S25
a =   5.0150  -0.0065   0.0700  (Å; length 5.015)
b =   0.0244   5.1147  -0.0004  (Å; length 5.115)
c =   2.2227   1.5477  26.7283  (Å; length 26.865)
element  fractional position   moment (μB)
Cr       0.2731 0.9817 0.0031  +2.44
Cr       0.7726 0.4820 0.0033  +2.43
Cr       0.9038 0.4312 0.3456  +2.44
Cr       0.4027 0.9327 0.3466  +2.43
Cr       0.2213 0.2166 0.6826  +2.42
Cr       0.7200 0.7129 0.6827  +2.43


The order that is called the lowest from here on, polymorph S25
uuduuudduddd in 100/020/001


Our DFT code, HSE06, polymorph S25, the lowest order, run in supercell 100/020/001
Crystal: 102 atoms, lattice volume = 1369.582 Å³
Magnetization: 0.0000 μB (450.0000 up, 450.0000 down)
Absolute magnetization: 37.2452 μB (∫|ρ↑−ρ↓|, with the PAW one-centre terms)
E sigma→0 (E₀):  -249602.472575 eV

Our DFT code, HSE06, polymorph S25, a rival (uududddduduu in 100/020/001), run in supercell 100/020/001
Crystal: 102 atoms, lattice volume = 1369.582 Å³
Magnetization: 0.0000 μB (450.0000 up, 450.0000 down)
Absolute magnetization: 37.2454 μB (∫|ρ↑−ρ↓|, with the PAW one-centre terms)
E sigma→0 (E₀):  -249602.472567 eV

That rival above the lowest order, polymorph S25. It is the closest among the orders that fit one supercell with the lowest, kept their moments before the hybrid and differ from it in the fitted pairs' alignments. The hybrid's difference is rounded to a hundredth of a meV
functional  meV a primitive cell
r²SCAN+U    0.003
HSE06       0.000

No Monte Carlo for polymorph S25, as the fit doesn't determine the couplings: it misses an order that is left out by over two fifths of the rms energy
range of the orders' energies, a spin, over k_B (K): 17.2

The lowest order after its own relaxation in r²SCAN+U+D4, polymorph S25. A supercell has its own k-mesh, so this energy doesn't compare with the primitive cell's
state         atoms  volume (Å³ an atom)  space group  E (eV)         gap (eV)  moments (μB)
lowest order  102    13.43                P1           -249913.22087  2.519     Cr |m| 2.42 to 2.43 Pt |m| 0.00 to 0.00



Our DFT code, the lowest of the runs with spin–orbit coupling, polymorph S25. Fully relativistic potentials give this energy a zero of its own.
  R²SCAN+U gives a shell that isn't half full too little orbital moment, in an f shell by several times, so its orbital and total
  moments here are unreliable
Magnetization: |M| = 0.0000 μB,  M = (-0.0000, +0.0000, -0.0000) μB
E sigma→0 (E₀):  -249593.804648 eV
--- Hubbard shell moments (per corrected site; Tr N in electrons; μ in μ_B) ---
  shell 0 (Cr): Tr N=3.9546  μ_S=(+1.9351, -1.5192, +1.3148)  μ_L=(-0.0151, +0.0124, -0.0120)  μ=(+1.9200, -1.5069, +1.3028)
  shell 1 (Cr): Tr N=3.9545  μ_S=(+1.9346, -1.5187, +1.3148)  μ_L=(-0.0162, +0.0131, -0.0158)  μ=(+1.9184, -1.5056, +1.2990)
  shell 2 (Cr): Tr N=3.9561  μ_S=(-1.9355, +1.5197, -1.3153)  μ_L=(+0.0180, -0.0130, +0.0145)  μ=(-1.9176, +1.5067, -1.3007)
  shell 3 (Cr): Tr N=3.9631  μ_S=(+1.9362, -1.5198, +1.3156)  μ_L=(-0.0162, +0.0136, -0.0126)  μ=(+1.9200, -1.5062, +1.3030)
  shell 4 (Cr): Tr N=3.9475  μ_S=(+1.9311, -1.5161, +1.3124)  μ_L=(-0.0209, +0.0155, -0.0136)  μ=(+1.9102, -1.5005, +1.2988)
  (the other shells' lines are left out)

Our DFT code, high-frequency dielectric response in HSE06, polymorph S25
The run left the spins that it started with, so it sets no share of exact exchange, and the final method is HSE06+D4.

On the structure relaxed in HSE06+D4, polymorph S25 (102 atoms, P1, 13.658 Å³ an atom). The gaps are between the points of a coarse k-mesh, and so are upper limits
method and order          E (eV)         gap (eV)  net moment (μB)  moments (μB)
HSE06+D4, lowest order    -249613.47647  2.763     0.0              Cr |m| 0.80 to 2.42 Pt |m| 0.00 to 0.00
HSE06+D4, parallel spins  -249615.72031  2.566     36.0             Cr |m| 2.41 to 2.42 Pt |m| 0.00 to 0.00
runs in which some moments turned over or changed size, to under a third, and which so ended in another state than they started in: the first row
runs in which an ion fell to a lower spin than it had in that relaxation, so that their energies don't compare spin orders: the first row

The lowest order's own cell after that relaxation, and its moments over 0.3 μB, polymorph S25
a =   5.0482  -0.0076   0.0044  (Å; length 5.048)
b =   0.0463  10.2500   0.0661  (Å; length 10.250)
c =  -3.1632   1.7344  26.9314  (Å; length 27.172)
element  fractional position   moment (μB)
Cr       0.2587 0.5008 0.0029  +2.42
Cr       0.7578 0.2508 0.0033  +2.42
Cr       0.2252 0.2095 0.3474  -2.41
Cr       0.7247 0.4604 0.3482  +2.41
Cr       0.9286 0.1063 0.6820  +2.40
Cr       0.4266 0.3541 0.6820  +2.41
Cr       0.2587 0.0008 0.0029  -2.42
Cr       0.7578 0.7508 0.0033  -2.42
Cr       0.2252 0.7095 0.3474  +2.41
Cr       0.7247 0.9604 0.3482  -2.41
Cr       0.9286 0.6063 0.6820  -2.40
Cr       0.4266 0.8541 0.6820  -2.41

Our DFT code, HSE06+D4, polymorph S25: the lowest order once more, with slower mixing and whole bands filled, since none of the final hybrid runs ended in it. It is on the structure that r²SCAN+U+D4 relaxed, at 500 eV and on a 3×1×1 k-mesh
Crystal: 102 atoms, lattice volume = 1369.901 Å³
Magnetization: 0.0000 μB (450.0000 up, 450.0000 down)
Absolute magnetization: 37.2350 μB (∫|ρ↑−ρ↓|, with the PAW one-centre terms)
E sigma→0 (E₀):  -249615.423358 eV
gap on that mesh (eV): 2.704
element  moment in r²SCAN+U (μB)  in HSE06 (μB)
Cr       +2.43                    +2.43
Cr       +2.43                    +2.43
Cr       -2.42                    -2.43
Cr       +2.42                    +2.42
Cr       +2.42                    +2.42
Cr       +2.42                    +2.43
Cr       -2.43                    -2.43
Cr       -2.43                    -2.43
Cr       +2.42                    +2.43
Cr       -2.42                    -2.42
Cr       -2.42                    -2.42
Cr       -2.42                    -2.43

Starting structure, polymorph S3, as r²SCAN+rVV10 relaxed it
atoms  volume (Å³ an atom)
51     12.205

Our DFT code, linear response in r²SCAN+U, polymorph S3, in a first state, with U in = Cr 4.0 eV, Pt 4.0 eV, cell repeated 1×1×1
Crystal: 51 atoms, lattice volume = 622.462 Å³
Cr (atom 39 and its equivalents): n₀ = 3.9174, χ₀ = -0.1532 eV⁻¹, χ = -0.1053 eV⁻¹, U = 2.968 eV
Cr (atom 40 and its equivalents): n₀ = 3.9183, χ₀ = -0.1532 eV⁻¹, χ = -0.1053 eV⁻¹, U = 2.966 eV
Cr (atom 41 and its equivalents): n₀ = 3.9172, χ₀ = -0.1532 eV⁻¹, χ = -0.1054 eV⁻¹, U = 2.965 eV
Cr (atom 42 and its equivalents): n₀ = 3.9170, χ₀ = -0.1534 eV⁻¹, χ = -0.1054 eV⁻¹, U = 2.969 eV
Cr (atom 43 and its equivalents): n₀ = 3.9179, χ₀ = -0.1531 eV⁻¹, χ = -0.1053 eV⁻¹, U = 2.964 eV
Cr (atom 44 and its equivalents): n₀ = 3.9180, χ₀ = -0.1532 eV⁻¹, χ = -0.1053 eV⁻¹, U = 2.964 eV
Pt (atom 45 and its equivalents): n₀ = 8.4162, χ₀ = -0.1129 eV⁻¹, χ = -0.0858 eV⁻¹, U = 2.790 eV
Pt (atom 46 and its equivalents): n₀ = 8.4166, χ₀ = -0.1129 eV⁻¹, χ = -0.0858 eV⁻¹, U = 2.793 eV
(the other sites' lines are left out, though they count in each element's mean)

Our DFT code, linear response in r²SCAN+U, polymorph S3, in the lowest state of the search below, with U in = Cr 2.97 eV, Pt 2.79 eV, cell repeated 1×1×1
Crystal: 51 atoms, lattice volume = 622.462 Å³
Cr (atom 39 and its equivalents): n₀ = 3.9467, χ₀ = -0.1609 eV⁻¹, χ = -0.1086 eV⁻¹, U = 2.988 eV
Cr (atom 40 and its equivalents): n₀ = 3.9475, χ₀ = -0.1609 eV⁻¹, χ = -0.1087 eV⁻¹, U = 2.986 eV
Cr (atom 41 and its equivalents): n₀ = 3.9464, χ₀ = -0.1609 eV⁻¹, χ = -0.1087 eV⁻¹, U = 2.985 eV
Cr (atom 42 and its equivalents): n₀ = 3.9463, χ₀ = -0.1611 eV⁻¹, χ = -0.1087 eV⁻¹, U = 2.991 eV
Cr (atom 43 and its equivalents): n₀ = 3.9471, χ₀ = -0.1607 eV⁻¹, χ = -0.1086 eV⁻¹, U = 2.984 eV
Cr (atom 44 and its equivalents): n₀ = 3.9472, χ₀ = -0.1609 eV⁻¹, χ = -0.1087 eV⁻¹, U = 2.984 eV
Pt (atom 45 and its equivalents): n₀ = 8.4129, χ₀ = -0.1250 eV⁻¹, χ = -0.0927 eV⁻¹, U = 2.776 eV
Pt (atom 46 and its equivalents): n₀ = 8.4135, χ₀ = -0.1250 eV⁻¹, χ = -0.0927 eV⁻¹, U = 2.778 eV
(the other sites' lines are left out, though they count in each element's mean)

U by element, polymorph S3. The U used comes from the state before the last search, as the mean over that element's sites, and the last column is how far it moves when recalculated in that search's lowest state
element  U used (eV)  from             change (eV)
Cr       2.97         linear response  0.02
Pt       2.79         linear response  -0.01

Occupation-matrix control in r²SCAN+U, polymorph S3, Cr with 3 electrons: 12 of 12 starts converged, and the lowest 10 end within 1 meV an ion of each other
above lowest (eV an ion)  gap (eV)  moments (μB)
0.0000                    2.75      Cr |m| 2.42 to 2.42 Pt |m| 0.00 to 0.00

Occupation-matrix control in r²SCAN+U, polymorph S3, Pt with 8 electrons: 12 of 12 starts converged, and the lowest 12 end within 1 meV an ion of each other
above lowest (eV an ion)  gap (eV)  moments (μB)
0.0000                    2.75      Cr |m| 2.42 to 2.42 Pt |m| 0.00 to 0.00

U-ramping in r²SCAN+U, polymorph S3
share of U  E (eV)         gap (eV)
0           -124967.916    1.644
0.1         -124966.44715  1.75
0.2         -124964.99406  1.857
0.4         -124962.13306  2.073
0.6         -124959.32947  2.296
0.8         -124956.58039  2.52
1           -124953.88348  2.753

The routes to the ground state at that U, polymorph S3. Each is named for its start, which the run is free to leave. The fillings tried have the nominal charge's count of electrons, or one within an electron of it. Where none of them beat the state that the search began with, an element's lowest filling is that state's
route                          E (eV)         gap (eV)  moments (μB)
lowest of all                  -124953.88349  2.752     Cr +2.42,+2.42,+2.42,+2.42,+2.42,+2.42 Pt +0.00,+0.00,+0.00,+0.00,+0.00,+0.00
each element's lowest filling  -124953.88348  2.753     Cr +2.42,+2.42,+2.42,+2.42,+2.42,+2.42 Pt +0.00,+0.00,+0.00,+0.00,+0.00,+0.00
Our code's search              -124953.88349  2.752     Cr +2.42,+2.42,+2.42,+2.42,+2.42,+2.42 Pt +0.00,+0.00,+0.00,+0.00,+0.00,+0.00
U-ramping                      -124953.88348  2.753     Cr +2.42,+2.42,+2.42,+2.42,+2.42,+2.42 Pt +0.00,+0.00,+0.00,+0.00,+0.00,+0.00

Unlike fillings after relaxation of the cell and atoms in r²SCAN+U+D4, polymorph S3. The spin orders are calculated on filling 1
state      atoms  volume (Å³ an atom)  space group  E (eV)         gap (eV)  moments (μB)
filling 1  51     12.452               P1           -124957.24224  2.596     Cr +2.43,+2.43,+2.43,+2.43,+2.43,+2.43 Pt +0.00,+0.00,+0.00,+0.00,+0.00,+0.00
filling 2  51     12.433               P1           -124950.77714  2.636     Cr +0.82,+0.82,+0.81,+2.43,+0.81,+0.82 Pt +0.00,-0.00,+0.00,+0.00,-0.00,+0.00

The same in HSE06+D4, polymorph S3
state      E (eV)         gap (eV)  moments (μB)
filling 1  -124807.6082   2.982     Cr +2.44,+2.44,+2.44,+2.44,+2.43,+2.44 Pt +0.00,+0.00,+0.00,+0.00,+0.00,+0.00
filling 2  -124801.83483  3.027     Cr +0.82,+0.82,+0.81,+2.44,+0.81,+0.82 Pt +0.00,-0.00,+0.00,+0.00,-0.00,+0.00

The primitive cell to which the supercells and wavevectors below refer, and its spins, polymorph S3
a =   3.8414  -0.0001   0.0002  (Å; length 3.841)
b =  -0.0024  12.9536  -0.0117  (Å; length 12.954)
c =  -1.9163  -3.7696  12.7653  (Å; length 13.447)
element  fractional position   moment (μB)
Cr       0.9190 0.3268 0.4549  +2.43
Cr       0.8253 0.6743 0.2170  +2.43
Cr       0.6085 0.3253 0.7880  +2.43
Cr       0.4720 0.6736 0.5500  +2.43
Cr       0.2433 0.3262 0.1218  +2.43
Cr       0.1152 0.6745 0.8837  +2.43

Collinear spin orders in r²SCAN+U, polymorph S3: the lowest 14 of 38, each against parallel spins in its own supercell (rows of the matrix on the primitive cell)
supercell    spins         above parallel (meV a primitive cell)  gap (eV)
101/011/002  uduuuddudddu  -77.710                                3.06
110/020/001  uuuuuddddddu  -77.654                                3.06
101/011/002  uuudduddduud  -77.546                                3.06
101/011/002  uudddudduuud  -77.511                                3.07
110/020/001  uuuudddddduu  -77.497                                3.07
110/020/001  uuudddddduuu  -77.479                                3.07
200/010/001  uuudddddduuu  -77.473                                3.07
110/020/001  uudddddduuuu  -77.462                                3.07
200/010/001  uuuudddddduu  -77.455                                3.07
200/010/001  uudddddduuuu  -77.419                                3.07
101/011/002  uudduddduudu  -77.388                                3.07
101/011/002  uuudddddduuu  -77.353                                3.07
200/010/001  uuuuuudddddd  -77.333                                3.07
101/011/002  udddudduuudu  -77.308                                3.07

The order that is called the lowest from here on, polymorph S3
uduuuddudddu in 101/011/002

Heisenberg fit, E = −Σ J s·s′ over pairs of unit spins within 8.75 Å, polymorph S3: 38 orders, rms energy 56.154 meV, rms miss of an order that is left out 0.085 meV
pair   distance (Å)  pairs a cell  J (meV)         error (meV)
Cr–Cr  3.84–3.84     6             -6.554          0.003
Cr–Cr  4.68–4.72     4             0.059           0.007
Cr–Cr  4.77–4.82     8             0.062           0.007
Cr–Cr  4.84–4.89     5             0.076           0.010
Cr–Cr  4.91–4.91     1             0.058           0.024
Cr–Cr  6.18–6.21     6             0.038           0.004
Cr–Cr  7.09–7.10     2             -0.023          0.012
Cr–Cr  7.14–7.18     3             -0.003          0.013
Cr–Cr  7.20–7.24     8             -0.011          0.008
Cr–Cr  7.26–7.31     7             -0.000          0.004
Cr–Cr  7.32–7.34     8             0.011           0.006
Cr–Cr  7.37–7.41     2             0.010           0.013
Cr–Cr  7.68–7.68     6             not determined
Cr–Cr  8.13–8.14     3             -0.007          0.007

Our DFT code, HSE06, polymorph S3, the lowest order, run in supercell 101/011/002
Crystal: 102 atoms, lattice volume = 1270.063 Å³
Magnetization: 0.0000 μB (450.0000 up, 450.0000 down)
Absolute magnetization: 37.4956 μB (∫|ρ↑−ρ↓|, with the PAW one-centre terms)
E sigma→0 (E₀):  -249601.531065 eV

Our DFT code, HSE06, polymorph S3, a rival (uuudduddduud in 101/011/002), run in supercell 101/011/002
Crystal: 102 atoms, lattice volume = 1270.063 Å³
Magnetization: 0.0000 μB (450.0000 up, 450.0000 down)
Absolute magnetization: 37.4977 μB (∫|ρ↑−ρ↓|, with the PAW one-centre terms)
E sigma→0 (E₀):  -249601.530725 eV

That rival above the lowest order, polymorph S3. It is the closest among the orders that fit one supercell with the lowest, kept their moments before the hybrid and differ from it in the fitted pairs' alignments. The hybrid's difference is rounded to a hundredth of a meV
functional  meV a primitive cell
r²SCAN+U    0.164
HSE06       0.170
other orders that lie below that rival in r²SCAN+U and weren't run in HSE06: 1, the nearest within 0.056 meV of the lowest

Classical Monte Carlo on the fitted couplings, without anisotropy, polymorph S3. Those that aren't determined keep the damped fit's own values. The order parameter m is the root of the spins' share in their strongest wavevector, and the other columns are the largest cell's. χ is from the net moment's mean square with nothing subtracted, so in a cell with a net moment it grows with the cell
T (K)  m, 240 spins  m, 1344 spins  m, 4320 spins  C (k_B a spin)  χ (μB/T a spin)  net moment / saturation  wavevector
1.06   0.681         0.639          0.553          0.89            0.00793          0.001                    0.5 0.5 0.167
1.4    0.624         0.501          0.537          1.00            0.00914          0.001                    0.5 0.5 0.167
1.86   0.592         0.517          0.341          1.02            0.00852          0.002                    0.5 0.5 0.333
2.3    0.620         0.410          0.328          1.23            0.00864          0.002                    0.5 0.333 0.167
3.06   0.577         0.416          0.310          1.02            0.00861          0.002                    0.5 0.333 0.5
4.06   0.586         0.403          0.293          1.02            0.00846          0.002                    0.5 0.5 0.333

Peaks in that Monte Carlo, polymorph S3
spins  peak of m's variance (K)  maximum of smoothed C (K)  its height (k_B a spin)
240    3.28                      1.31                       1.10
1344   1.31                      1.4                        1.14
4320   1.92                      2.3                        1.12
peak of m's variance for 8 sets of couplings drawn from the fit's errors, each cooled through half as many temperatures, 240 spins (K): 1.87, 1.67, 1.63, 3.85, 1.93, 1.71, 1.61, 3.0
their standard deviation (K): 0.82
m at the lowest temperature (1.06 K), from the smallest cell to the largest: 0.681, 0.639, 0.553
the largest cell's strongest wavevector at the 9 temperatures below the peak: 0.5 0.5 0.167 at 7; 0.5 0.5 0.333 at 2
its highest m there: 0.616, too low to establish an order with one wavevector

The lowest order after its own relaxation in r²SCAN+U+D4, polymorph S3. A supercell has its own k-mesh, so this energy doesn't compare with the primitive cell's
state         atoms  volume (Å³ an atom)  space group  E (eV)         gap (eV)  moments (μB)
lowest order  102    12.443               P1           -249914.64235  3.072     Cr |m| 2.43 to 2.43 Pt |m| 0.00 to 0.00



Our DFT code, the lowest of the runs with spin–orbit coupling, polymorph S3. Fully relativistic potentials give this energy a zero of its own.
  R²SCAN+U gives a shell that isn't half full too little orbital moment, in an f shell by several times, so its orbital and total
  moments here are unreliable
Magnetization: |M| = 0.0000 μB,  M = (-0.0000, -0.0000, +0.0000) μB
E sigma→0 (E₀):  -249594.763512 eV
--- Hubbard shell moments (per corrected site; Tr N in electrons; μ in μ_B) ---
  shell 0 (Cr): Tr N=3.9435  μ_S=(+2.2701, +1.5332, +0.4750)  μ_L=(-0.0184, -0.0142, -0.0049)  μ=(+2.2518, +1.5190, +0.4701)
  shell 1 (Cr): Tr N=3.9442  μ_S=(-2.2708, -1.5337, -0.4751)  μ_L=(+0.0185, +0.0144, +0.0047)  μ=(-2.2522, -1.5193, -0.4704)
  shell 2 (Cr): Tr N=3.9433  μ_S=(+2.2708, +1.5338, +0.4751)  μ_L=(-0.0183, -0.0154, -0.0040)  μ=(+2.2525, +1.5184, +0.4712)
  shell 3 (Cr): Tr N=3.9433  μ_S=(+2.2707, +1.5337, +0.4750)  μ_L=(-0.0180, -0.0153, -0.0053)  μ=(+2.2527, +1.5183, +0.4696)
  shell 4 (Cr): Tr N=3.9439  μ_S=(+2.2698, +1.5333, +0.4750)  μ_L=(-0.0184, -0.0166, -0.0046)  μ=(+2.2514, +1.5168, +0.4703)
  (the other shells' lines are left out)



Our DFT code, high-frequency dielectric tensor by linear response in HSE06, polymorph S3, and the hybrid's share of exact exchange
  2.666    0.001    0.004
  0.001    2.801    0.132
  0.004    0.132    2.624
3 / trace = 3 / 8.090 = 0.371
Our DFT code warned that the k-mesh looks too coarse for this response.

On the structure relaxed in r2SCAN+EpsX+D4, polymorph S3 (102 atoms, P1, 12.205 Å³ an atom). The gaps are between the points of a coarse k-mesh, and so are upper limits
method and order                E (eV)         gap (eV)  net moment (μB)  moments (μB)
r2SCAN+EpsX+D4, lowest order    -249826.3819   6.171     0.0              Cr |m| 2.44 to 2.44 Pt |m| 0.00 to 0.00
r2SCAN+EpsX+D4, parallel spins  -249826.23527  5.867     36.0             Cr |m| 2.44 to 2.44 Pt |m| 0.00 to 0.00
HSE06+D4, lowest order          -249615.56778  3.531     0.0              Cr |m| 2.40 to 2.41 Pt |m| 0.00 to 0.00

The lowest order's own cell after that relaxation, and its moments over 0.3 μB, polymorph S3
a =  -7.5851   0.0006   0.0002  (Å; length 7.585)
b =   1.9000  -3.7160  12.7409  (Å; length 13.407)
c =   3.7894  12.8752   0.0197  (Å; length 13.421)
element  fractional position   moment (μB)
Cr       0.4307 0.4559 0.3269  +2.44
Cr       0.5321 0.2163 0.6744  -2.44
Cr       0.7525 0.7890 0.3255  +2.44
Cr       0.8750 0.5492 0.6735  +2.44
Cr       0.6021 0.1225 0.3260  +2.44
Cr       0.2204 0.8827 0.6745  -2.44
Cr       0.9307 0.4559 0.3269  -2.44
Cr       0.0321 0.2163 0.6744  +2.44
Cr       0.2525 0.7890 0.3255  -2.44
Cr       0.3750 0.5492 0.6735  -2.44
Cr       0.1021 0.1225 0.3260  -2.44
Cr       0.7204 0.8827 0.6745  +2.44

Starting structure, polymorph S4, as r²SCAN+rVV10 relaxed it
atoms  volume (Å³ an atom)
51     12.233

Our DFT code, linear response in r²SCAN+U, polymorph S4, in a first state, with U in = Cr 4.0 eV, Pt 4.0 eV, cell repeated 1×1×1
Crystal: 51 atoms, lattice volume = 623.900 Å³
Cr (atom 39 and its equivalents): n₀ = 3.9168, χ₀ = -0.1533 eV⁻¹, χ = -0.1054 eV⁻¹, U = 2.964 eV
Cr (atom 40 and its equivalents): n₀ = 3.9161, χ₀ = -0.1533 eV⁻¹, χ = -0.1054 eV⁻¹, U = 2.964 eV
Cr (atom 41 and its equivalents): n₀ = 3.9167, χ₀ = -0.1533 eV⁻¹, χ = -0.1054 eV⁻¹, U = 2.963 eV
Cr (atom 42 and its equivalents): n₀ = 3.9168, χ₀ = -0.1533 eV⁻¹, χ = -0.1054 eV⁻¹, U = 2.963 eV
Cr (atom 43 and its equivalents): n₀ = 3.9161, χ₀ = -0.1532 eV⁻¹, χ = -0.1054 eV⁻¹, U = 2.964 eV
Cr (atom 44 and its equivalents): n₀ = 3.9167, χ₀ = -0.1533 eV⁻¹, χ = -0.1054 eV⁻¹, U = 2.964 eV
Pt (atom 45 and its equivalents): n₀ = 8.4160, χ₀ = -0.1127 eV⁻¹, χ = -0.0857 eV⁻¹, U = 2.790 eV
Pt (atom 46 and its equivalents): n₀ = 8.4156, χ₀ = -0.1128 eV⁻¹, χ = -0.0857 eV⁻¹, U = 2.792 eV
(the other sites' lines are left out, though they count in each element's mean)

Our DFT code, linear response in r²SCAN+U, polymorph S4, in the lowest state of the search below, with U in = Cr 2.96 eV, Pt 2.79 eV, cell repeated 1×1×1
Crystal: 51 atoms, lattice volume = 623.900 Å³
Cr (atom 39 and its equivalents): n₀ = 3.9463, χ₀ = -0.1610 eV⁻¹, χ = -0.1087 eV⁻¹, U = 2.984 eV
Cr (atom 40 and its equivalents): n₀ = 3.9457, χ₀ = -0.1610 eV⁻¹, χ = -0.1087 eV⁻¹, U = 2.984 eV
Cr (atom 41 and its equivalents): n₀ = 3.9462, χ₀ = -0.1610 eV⁻¹, χ = -0.1087 eV⁻¹, U = 2.983 eV
Cr (atom 42 and its equivalents): n₀ = 3.9463, χ₀ = -0.1610 eV⁻¹, χ = -0.1087 eV⁻¹, U = 2.983 eV
Cr (atom 43 and its equivalents): n₀ = 3.9457, χ₀ = -0.1610 eV⁻¹, χ = -0.1087 eV⁻¹, U = 2.984 eV
Cr (atom 44 and its equivalents): n₀ = 3.9462, χ₀ = -0.1610 eV⁻¹, χ = -0.1087 eV⁻¹, U = 2.985 eV
Pt (atom 45 and its equivalents): n₀ = 8.4130, χ₀ = -0.1248 eV⁻¹, χ = -0.0926 eV⁻¹, U = 2.776 eV
Pt (atom 46 and its equivalents): n₀ = 8.4126, χ₀ = -0.1250 eV⁻¹, χ = -0.0926 eV⁻¹, U = 2.779 eV
(the other sites' lines are left out, though they count in each element's mean)
